# Powder patterns and thermal motion: Na4MnSiPt2Pb4CSeF36, polymorph S167

DFT here is VASP in r²SCAN+rVV10.

The nominal charges in Na4MnSiPt2Pb4CSeF36 are Na +1, Mn +4, Si +4, Pt +4, Pb +2, C +4, Se +4 and F -1.

Conventional cell of polymorph S167 in DFT, without thermal expansion
| Space group | a (Å) | b | c | α (°) | β | γ |
| --- | --- | --- | --- | --- | --- | --- |
| P1 | 9.442 | 9.681 | 9.765 | 114.2 | 99.5 | 112.1 |

Its highest X-ray peaks from 2θ = 3.1° to 70°, simulated for a wavelength of 1.5406 Å and lines 0.12° wide, each given by the reflection that adds the most at its top, and how far the learned potential's own cell would shift that
| h k l | d (Å) | 2θ (°) | Peak's height (highest = 100) | Shift in 2θ (°) |
| --- | --- | --- | --- | --- |
| 0 0 1 | 8.244 | 10.72 | 86 | −0.05 |
| 1 −1 0 | 7.823 | 11.30 | 100 | −0.08 |
| 0 1 1 | 4.564 | 19.43 | 46 | −0.05 |
| 2 −2 1 | 3.779 | 23.53 | 51 | −0.22 |
| 1 2 −2 | 3.416 | 26.06 | 69 | −0.22 |
| 1 1 1 | 3.325 | 26.79 | 55 | −0.08 |

Mean square displacements in S167 at 300 K, in the learned potential (Å²)
| C | F | Na | Si | Mn | Se | Pt | Pb |
| --- | --- | --- | --- | --- | --- | --- | --- |
| 0.0778 | 0.0545 | 0.0518 | 0.0218 | 0.0186 | 0.0376 | 0.0181 | 0.0236 |

Limits and warnings
Texture, absorption, anomalous scattering and diffuse scattering are left out.
No thermal expansion could be calculated for S167, so its cell is the static one, and a warm sample's lines would shift.
The neutron pattern is the nuclei's alone, with no magnetic lines.
With the force constants interpolated between the supercell's own wave vectors, S167 has imaginary modes down to 0.70i THz, which are left out of any sum that meets them. At Γ, where nothing is interpolated, the lowest is 0.70i THz. So the structure may distort when cold, and values that hang on the lowest modes are unsure.
In S167 78% of the rms force at 300 K isn't harmonic, so its values at that temperature and above are rough.
For Na in S167 42% of the rms force isn't harmonic at 100 K, so that element's motion is rough from there.
No separate long-range electric term is added to the phonons, so the splitting of longitudinal from transverse optical modes is missing at Γ and rough near it.
Fluorescence from Mn would raise the background at this wavelength (copper Kα₁).
